# Phonons of SnO2 in DFT: V3Sn5ClO12

Calculated with VASP (r²SCAN+rVV10) and phonopy.

## The displacements

| Run | Atom | Displacement (Å) | Energy above the undisplaced cell (meV) | Restoring force over displacement (eV/Å²) | Electronic steps |
| --- | --- | --- | --- | --- | --- |
| 1 | O 1 | 0.0000 0.0190 0.0064 | 4.83 | 14.820 | 12 |
| 2 | O 1 | 0.0179 0.0089 0.0000 | 6.42 | 22.468 | 12 |
| 3 | O 1 | −0.0089 0.0000 −0.0179 | 4.97 | 15.674 | 16 |
| 4 | O 14 | 0.0000 0.0190 0.0064 | 4.68 | 14.778 | 16 |
| 5 | O 14 | 0.0179 0.0089 0.0000 | 3.12 | 6.434 | 19 |
| 6 | O 14 | −0.0089 0.0000 −0.0179 | 4.94 | 15.648 | 17 |
| 7 | Sn 53 | 0.0000 0.0190 0.0064 | 6.53 | 23.861 | 16 |
| 8 | Sn 53 | 0.0179 0.0089 0.0000 | 5.90 | 20.572 | 12 |
| 9 | Sn 53 | −0.0089 0.0000 −0.0179 | 8.10 | 31.360 | 17 |
| 10 | Sn 66 | 0.0000 0.0190 0.0064 | 6.55 | 23.732 | 12 |
| 11 | Sn 66 | 0.0179 0.0089 0.0000 | 6.75 | 24.702 | 12 |
| 12 | Sn 66 | −0.0089 0.0000 −0.0179 | 8.05 | 31.275 | 11 |
| 13 | O 1 | 0.0000 −0.0190 −0.0064 | 4.69 | 14.810 | 22 |
| 14 | O 1 | −0.0179 −0.0089 0.0000 | 6.29 | 23.073 | 19 |
| 15 | O 1 | 0.0089 0.0000 0.0179 | 5.10 | 16.445 | 13 |
| 16 | O 14 | 0.0000 −0.0190 −0.0064 | 4.82 | 14.757 | 20 |
| 17 | O 14 | −0.0179 −0.0089 0.0000 | 3.07 | 6.435 | 12 |
| 18 | O 14 | 0.0089 0.0000 0.0179 | 5.09 | 16.453 | 12 |
| 19 | Sn 53 | 0.0000 −0.0190 −0.0064 | 6.57 | 23.755 | 12 |
| 20 | Sn 53 | −0.0179 −0.0089 0.0000 | 5.93 | 20.538 | 10 |
| 21 | Sn 53 | 0.0089 0.0000 0.0179 | 8.08 | 31.366 | 17 |
| 22 | Sn 66 | 0.0000 −0.0190 −0.0064 | 6.54 | 23.726 | 12 |
| 23 | Sn 66 | −0.0179 −0.0089 0.0000 | 6.72 | 24.755 | 12 |
| 24 | Sn 66 | 0.0089 0.0000 0.0179 | 8.05 | 31.238 | 20 |

Beyond their steps' own cost, the displaced supercells lie about 1.8 meV above the undisplaced one, or 0.023 meV/atom. The energies that are counted from it include that offset.

## The run that the report quotes

```
DAV:  11    -0.108341457147E+04   -0.24880E-04   -0.74424E-04 10776   0.435E-01    0.148E-01
DAV:  12    -0.108341457278E+04   -0.13099E-05   -0.87240E-05  7336   0.154E-01    0.141E-01
DAV:  13    -0.108341462251E+04   -0.49727E-04   -0.11281E-05  6816   0.129E-01    0.195E-01
DAV:  14    -0.108341445992E+04    0.16259E-03   -0.34731E-04 11064   0.543E-01    0.826E-02
DAV:  15    -0.108341445473E+04    0.51900E-05   -0.42567E-05  8672   0.205E-01    0.330E-02
DAV:  16    -0.108341443742E+04    0.17310E-04   -0.32354E-05  8056   0.147E-01    0.174E-02
DAV:  17    -0.108341443670E+04    0.72179E-06   -0.77707E-06  5960   0.475E-02
   1 F= -.10834144E+04 E0= -.10834144E+04  d E =-.241278E-25
```

```
  FREE ENERGIE OF THE ION-ELECTRON SYSTEM (eV)
  ---------------------------------------------------
  free  energy   TOTEN  =     -1083.41443670 eV

  energy  without entropy=    -1083.41443670  energy(sigma->0) =    -1083.41443670
 POSITION                                       TOTAL-FORCE (eV/Angst)
 -----------------------------------------------------------------------------------
     -0.92189      3.82537     -8.00148        -0.011229     -0.003018     -0.002311
     -0.92189      3.82537     -4.80088        -0.007032     -0.004632     -0.016593
     -0.92189      3.82537     -1.60029         0.051285      0.040795      0.107033
      3.82537      8.57262     -8.00148        -0.012153     -0.022184      0.081022
      3.82537     13.31988     -4.80089        -0.002529     -0.004415     -0.001648
      3.82537      3.82537     -4.80089        -0.002804     -0.001840     -0.003071
      3.82537      3.82537     -1.60030        -0.007666     -0.006399      0.007437
     -0.92189      8.57262     -4.80089        -0.003877     -0.001771     -0.005619
     -0.92189      8.57262     -1.60029        -0.001326      0.001892     -0.002174
      8.57262     13.31988      1.60030         0.001555     -0.002898      0.006795
      3.82537      8.57262      1.60029        -0.007094     -0.006645      0.003012
      3.82537      8.57262     -4.80089        -0.001806     -0.001073     -0.010255
      3.82537      8.57262     -1.60030        -0.006028     -0.006039      0.001203
      1.45174      3.29552      0.00000         0.036964     -0.027872      0.034771
     -3.29552      3.29552     -6.40118        -0.015312      0.018476     -0.016145
      6.19899      8.04277     -3.20059        -0.015853      0.005484     -0.013018
      6.19899      8.04277      0.00000        -0.009640      0.000766      0.016915
      6.19899      3.29552     -0.00000        -0.001453      0.001004      0.002265
      1.45174      3.29552     -6.40118        -0.003140      0.003523     -0.004803
      1.45174      3.29552     -3.20059         0.010772     -0.007452     -0.005618
     -3.29552      8.04277     -6.40118        -0.003641     -0.006604     -0.008681
      6.19899     12.79003     -3.20059        -0.007876      0.007841     -0.005092
      6.19899     12.79003      0.00000        -0.010880      0.010430      0.000639
      1.45174      8.04277     -0.00000        -0.001211     -0.001597      0.017119
      1.45174      8.04277     -6.40118         0.003226      0.004373     -0.005711
      1.45174      8.04277     -3.20059        -0.002601      0.010572     -0.007092
     -1.45174     10.94625     -6.40118        -0.003761      0.002700      0.000667
     -1.45174      1.45174     -6.40118        -0.000930      0.000521     -0.004823
     -1.45174      1.45174     -3.20059         0.003511     -0.014399     -0.008752
      8.04277      6.19899     -0.00000         0.005879     -0.009916      0.017170
      3.29552     10.94625     -6.40118         0.018093     -0.015500     -0.004948
      3.29552     10.94625     -3.20059         0.004153     -0.004155     -0.003589
      3.29552     10.94625      0.00000         0.005206     -0.006518      0.002976
     -1.45174      6.19899     -6.40118        -0.008569     -0.003219     -0.012396
     -1.45174      6.19899     -3.20059        -0.007651      0.009875     -0.015812
      8.04277     10.94625     -0.00000         0.043460     -0.035278      0.035628
      3.29552      6.19899      0.00000        -0.002698     -0.007865      0.016915
      3.29552      6.19899     -6.40118         0.004139      0.002583     -0.006867
      3.29552      6.19899     -3.20059         0.010351     -0.003748     -0.006265
     -3.82537      0.92189     -8.00148         0.005793      0.009048     -0.002128
      5.66914      5.66914     -4.80089         0.003262      0.006004     -0.005285
      5.66914      5.66914     -1.60029         0.000268      0.001311      0.003581
      0.92189      5.66914     -8.00147         0.000699      0.001767      0.001621
      0.92189     10.41640     -4.80088         0.005031      0.004713     -0.002986
      0.92189     10.41640     -1.60029         0.004816      0.002087     -0.001147
      0.92189      0.92189     -1.60030         0.009175      0.004164      0.006822
      5.66914     10.41640     -4.80089         0.000493      0.002384     -0.016450
      5.66914     10.41640     -1.60030        -0.003913      0.003546     -0.002283
      5.66914     10.41640      1.60030         0.000067      0.000264      0.007472
      0.92189      5.66914      1.60030         0.067187      0.057671      0.122074
      0.92189      5.66914     -4.80088         0.004907      0.006756     -0.010103
      0.92189      5.66914     -1.60030        -0.002327     -0.012585      0.078652
      0.00886      4.74726      0.01793        -0.199280      0.023481     -0.601276
      4.74725      9.49451     -6.40118        -0.022061     -0.010694      0.112739
      4.74725      9.49451     -3.20059         0.008358     -0.004363      0.010273
      4.74725      9.49451     -0.00000         0.010338      0.000428     -0.005642
      4.74726      4.74726     -0.00000         0.010257      0.003366     -0.008559
      0.00000      4.74726     -6.40118         0.006556     -0.002739      0.011690
      0.00000      4.74726     -3.20059        -0.020577     -0.010585      0.113561
      0.00000      0.00000      0.00000        -0.010112      0.006411     -0.005392
      4.74726      4.74726     -6.40118         0.003749     -0.007381      0.008649
      4.74726      4.74726     -3.20059        -0.001242      0.001316      0.000568
      0.00000      9.49451     -0.00000        -0.011881      0.006636     -0.006826
     -0.00000      9.49451     -6.40118         0.000066     -0.000829      0.000512
      0.00000      9.49451     -3.20059         0.004126     -0.007771      0.005631
     -2.37363      2.37363     -8.00148         0.023079     -0.028904      0.010671
     -2.37363      2.37363     -4.80089         0.012149     -0.002883      0.022393
      7.12088      7.12088     -1.60029         0.044401      0.046143     -0.002033
      2.37363      7.12088     -8.00147        -0.024457     -0.020303     -0.015990
      2.37363     11.86814     -4.80089        -0.005037      0.003355      0.009512
      2.37363      2.37363     -4.80089        -0.003709      0.003153      0.008191
      2.37363      2.37363     -1.60030        -0.003280      0.001487     -0.028821
     -2.37363      7.12088     -4.80089         0.010338     -0.000473      0.021977
      7.12088     11.86814     -1.60029         0.022061     -0.026383      0.010361
      7.12088     11.86814      1.60030        -0.003364      0.003133     -0.028536
      2.37363      7.12088      1.60029         0.044969      0.048419     -0.001474
      2.37363      7.12088     -4.80089        -0.004896     -0.006740      0.012266
      2.37363      7.12088     -1.60030        -0.025837     -0.020208     -0.014567
 -----------------------------------------------------------------------------------
    total drift:                               -0.000079      0.000359     -0.003790
```

## Frequencies at the wave vectors that the supercell holds, in THz

(0.231, 0.308, 0.385): 2.94 3.92 5.12 5.68 6.63 7.12 7.22 7.54 9.22 9.78 15.06 15.38 15.76 16.47 17.97 18.69 22.04 22.46

(−0.308, −0.077, 0.154): 3.17 3.47 5.85 5.99 6.49 7.29 7.70 7.88 8.36 9.85 15.92 16.05 16.22 17.25 18.11 20.01 20.35 22.25

(−0.077, 0.231, −0.462): 3.25 3.68 4.05 4.47 5.95 6.05 7.45 7.66 10.41 10.57 14.15 14.26 15.67 15.95 18.28 18.34 22.68 22.82

(0.462, −0.385, −0.231): 3.49 3.75 5.07 5.67 7.25 7.46 7.76 8.11 9.34 9.72 14.72 15.62 16.86 16.93 18.18 18.99 21.54 21.65

(0.385, −0.154, 0.308): 3.49 4.12 4.85 5.79 6.88 7.47 7.92 8.69 8.96 9.34 14.95 15.88 16.58 16.81 18.40 19.52 21.20 21.87

(−0.154, 0.462, 0.077): 3.76 4.17 4.88 5.06 6.10 6.35 7.09 7.23 9.82 10.08 14.65 14.68 15.56 15.82 18.64 18.80 22.50 22.63

Further known sources of error: the phonons' missing dipole–dipole term.
